# Optical properties: YScAl16Hg2O28, polymorph F3

The nominal charges in YScAl16Hg2O28 are Y +3, Sc +3, Al +3, Hg +1 and O -2.

Optical properties of YScAl16Hg2O28 in polymorph F3
Structure: F3-1 (P1), 48 atoms, standing for 100% of the weight at 300 K
That share includes any other orderings that were assigned to it
Method: independent electrons in r²SCAN+rVV10, shifted by 0.73 eV to HSE06's gap
Left out: excitons, local fields (not in the ±; a field response has them), transitions that need a phonon, spin–orbit coupling in the spectrum, bands over 24 eV up
Not in the ±: the coarser mesh has a higher valence top and a lower conduction bottom, narrowing r²SCAN+rVV10's gap from 2.93 to 2.81 eV, so HSE06's gap or the shift may be off by about as much (F3-1 (P1))


VASP, static dielectric tensor before the shift
     E(ev)        X           Y           Z          XY          YZ          ZX
    0.000000    3.300889    3.307767    3.249636   -0.040498   -0.026856   -0.005473

VASP, HSE06's levels at the band edges (eV)
 k-point    10 :      -0.3333    0.3333    0.5000
  band No.  band energies     occupation
    138       3.9006      2.00000
    139       5.4577      2.00000
    140       9.1811      0.00000
    141      10.1412      0.00000
 k-point     3 :       0.0000    0.3333    0.0000
  band No.  band energies     occupation
    138       3.9438      2.00000
    139       5.2589      2.00000
    140       9.1144      0.00000
    141      10.5161      0.00000

Direct transitions in r²SCAN+rVV10, with oscillator strengths f along x, y, z
lowest: 2.994 eV at (-0.333, 0.333, 0.333), (O p 45% and Hg s 40%) → (O p 35% and Hg s 30%), f = 0.1728, 0.3030, 0.0059

First and highest prominent peaks of the mean ε₂ below 14 eV
3.80 eV: 1.17, O p → O p 16% and Hg s → O p 14% (at the absorption edge, so the first search, which began there, missed it)
4.90 eV: 1.03, O p → O p 13% and O p → Y d 9%
5.92 eV: 1.20, O p → O p 19% and O p → Hg s 14%
6.76 eV: 1.59, O p → Sc d 20% and O p → O p 14%

Colour of daylight after 10 µm (CIELAB)
after the shift: L* 100, a* 0, b* 0
with no shift: L* 100, a* -1, b* 1

Values (± is the change between k-meshes, and at least the last digit)
Gap in r²SCAN+rVV10 (eV): 2.93
Gap in HSE06 (eV): 3.66 ± 0.11
Least direct gap after the shift (eV): 3.72 ± 0.11
Gap in HSE06 with r²SCAN's spin–orbit change (eV): 3.65 ± 0.11
Mean electronic permittivity after the shift: 3.12 ± 0.03
Most that the missing bands could add to it, by the sum rule: 0.60
Mean permittivity with no shift: 3.29
Mean index at 589 nm: 1.803 ± 0.010
Birefringence at 589 nm without local fields: 0.036 ± 0.006
Abbe number: 28 ± 2
Energy at which absorption first reaches 1 per µm (eV): 3.72 ± 0.11
Absorption 0.5 eV above the least direct gap (1/µm): 0.0 ± 0.1
Exciton's radius in the hydrogen model (Å): 0.9 (under the model's least radius, 8; binding: no value)
Ideal solar efficiency of a 500 nm film (%): 0.5 ± 0.3
Solar limit of a perfect absorber with the same gap (%): 0.7 ± 0.4



Wall time and hardware
Rough PBE steps, only to start the orbitals (for the spectrum), in VASP at 600 eV, 48 atoms of F3-1 (P1), 10 k-points, 184 bands: 236 s on 16 CPU cores (AMD EPYC)
r²SCAN+rVV10, self-consistent (for the spectrum), in VASP at 600 eV, 48 atoms of F3-1 (P1), 10 k-points, 184 bands: 295 s on 16 CPU cores (AMD EPYC)
r²SCAN+rVV10, dielectric function at the held density (for the spectrum), in VASP at 600 eV, 48 atoms of F3-1 (P1), 8 k-points, 296 bands: 276 s on 16 CPU cores (AMD EPYC)
r²SCAN+rVV10, dielectric function at the held density (for the spectrum), in VASP at 600 eV, 48 atoms of F3-1 (P1), 14 k-points, 304 bands: 412 s on 16 CPU cores (AMD EPYC)
r²SCAN+rVV10, dipoles at single k-points at the held density (for the spectrum), in VASP at 600 eV, 48 atoms of F3-1 (P1), 3 k-points, 192 bands: 102 s on 16 CPU cores (AMD EPYC)
Rough PBE steps, only to start the orbitals (for HSE06's gap), in VASP at 500 eV, 48 atoms of F3-1 (P1), 10 k-points, 184 bands: 439 s on 16 CPU cores (AMD EPYC)
r²SCAN, self-consistent (for HSE06's gap), in VASP at 500 eV, 48 atoms of F3-1 (P1), 10 k-points, 184 bands: 540 s on 16 CPU cores (AMD EPYC)
r²SCAN, continued with the band edges' points (for HSE06's gap), in VASP at 500 eV, 48 atoms of F3-1 (P1), 11 k-points, 183 bands: 627 s on 16 CPU cores (AMD EPYC)
HSE06, self-consistent from converged r²SCAN orbitals (for HSE06's gap), in VASP at 500 eV, 48 atoms of F3-1 (P1), 11 k-points, 152 bands: 18340 s on 16 CPU cores (AMD EPYC)
Rough PBE steps, only to start the orbitals (for the error bar of HSE06's gap), in VASP at 500 eV, 48 atoms of F3-1 (P1), 8 k-points, 183 bands: 101 s on 16 CPU cores (AMD EPYC)
r²SCAN, self-consistent (for the error bar of HSE06's gap), in VASP at 500 eV, 48 atoms of F3-1 (P1), 8 k-points, 183 bands: 127 s on 16 CPU cores (AMD EPYC)
r²SCAN, continued with the band edges' points (for the error bar of HSE06's gap), in VASP at 500 eV, 48 atoms of F3-1 (P1), 10 k-points, 184 bands: 218 s on 16 CPU cores (AMD EPYC)
HSE06, self-consistent from converged r²SCAN orbitals (for the error bar of HSE06's gap), in VASP at 500 eV, 48 atoms of F3-1 (P1), 10 k-points, 152 bands: 4400 s on 16 CPU cores (AMD EPYC)
Rough PBE steps, only to start the orbitals (for the spin–orbit change), in VASP at 500 eV, 48 atoms of F3-1 (P1), 8 k-points, 183 bands: 133 s on 16 CPU cores (AMD EPYC)
r²SCAN, self-consistent (for the spin–orbit change), in VASP at 500 eV, 48 atoms of F3-1 (P1), 8 k-points, 183 bands: 157 s on 16 CPU cores (AMD EPYC)
r²SCAN, continued with the band edges' points (for the spin–orbit change), in VASP at 500 eV, 48 atoms of F3-1 (P1), 10 k-points, 184 bands: 209 s on 16 CPU cores (AMD EPYC)
Rough PBE steps, only to start the orbitals of spinors (for the spin–orbit change), in VASP at 500 eV, 48 atoms of F3-1 (P1), 8 k-points, 368 bands: 637 s on 16 CPU cores (AMD EPYC)
r²SCAN with spin–orbit coupling, self-consistent (for the spin–orbit change), in VASP at 500 eV, 48 atoms of F3-1 (P1), 8 k-points, 368 bands: 1149 s on 16 CPU cores (AMD EPYC)
r²SCAN with spin–orbit coupling, continued with the band edges' points (for the spin–orbit change), in VASP at 500 eV, 48 atoms of F3-1 (P1), 10 k-points, 366 bands: 907 s on 16 CPU cores (AMD EPYC)

Further known sources of error: the limited number of empty bands; the mesh of k-points or wave vectors.
